# More states and competing phases in DFT: NaZn6Cu6Ag5I24

DFT here is VASP in r²SCAN+rVV10.

S2, as DFT relaxed it:
P1; a 10.271, b 11.272, c 13.514, α 80.2, β 88.0, γ 64.0
Na 0.127 0.553 0.698
Zn 0.955 0.895 0.871
Zn 0.526 0.607 0.653
Zn 0.623 0.556 0.202
Zn 0.189 0.273 0.987
Zn 0.294 0.220 0.532
Zn 0.857 0.940 0.317
Cu 0.873 0.556 0.449
Cu 0.769 0.610 0.902
Cu 0.541 0.223 0.787
Cu 0.440 0.272 0.235
Cu 0.209 0.889 0.119
Cu 0.105 0.945 0.567
Ag 0.346 0.943 0.814
Ag 0.014 0.609 0.148
Ag 0.799 0.219 0.043
Ag 0.681 0.274 0.481
Ag 0.470 0.874 0.374
I 0.478 0.817 0.178
I 0.217 0.810 0.948
I 0.818 0.778 0.986
I 0.632 0.500 0.021
I 0.605 0.756 0.741
I 0.992 0.414 0.844
I 0.421 0.479 0.787
I 0.761 0.437 0.582
I 0.147 0.481 0.495
I 0.884 0.473 0.279
I 0.486 0.442 0.318
I 0.308 0.157 0.353
I 0.271 0.420 0.076
I 0.665 0.084 0.171
I 0.081 0.144 0.119
I 0.426 0.103 0.917
I 0.809 0.155 0.848
I 0.550 0.144 0.615
I 0.152 0.113 0.651
I 0.959 0.848 0.688
I 0.938 0.088 0.407
I 0.329 0.751 0.507
I 0.750 0.811 0.450
I 0.095 0.769 0.249
Na has 4 I at 2.97–2.99 Å; Zn has 4 I at 2.61–2.63 Å; Cu has 4 I at 2.59–2.63 Å; Ag has 4 I at 2.82–2.85 Å.

The relaxation of S2 on the coarser k-mesh, printed by the script:
step   energy/eV  volume/Å³  force/(eV/Å)  pressure/GPa  cycles
   1  -814.77371   1375.268        0.1399         0.227      18
   2  -814.76461   1402.957        0.1388        -0.418      17
   3  -814.81515   1386.369        0.0205        -0.042      18
   4  -814.81503   1381.754        0.0634         0.664      23
   5  -814.81247   1384.215         0.052         0.049      16
   6  -814.81561   1384.894        0.0126         0.036      17
   7  -814.81571   1384.321        0.0157         0.163      18
   8  -814.81599    1384.88        0.0094          0.15      20

VASP's OSZICAR for S2, on the final 3×3×2 k-mesh:
       N       E                     dE             d eps       ncg     rms          rms(c)
DAV:   1    -0.815123844356E+03   -0.81512E+03   -0.11933E+01  8784   0.275E+01    0.748E+00
DAV:   2    -0.814841471145E+03    0.28237E+00   -0.29559E+00  7824   0.225E+01    0.431E+00
DAV:   3    -0.814842465120E+03   -0.99398E-03   -0.59108E-01  8200   0.668E+00    0.193E+00
DAV:   4    -0.814853172460E+03   -0.10707E-01   -0.22739E-01  9136   0.283E+00    0.106E+00
DAV:   5    -0.814847613842E+03    0.55586E-02   -0.36242E-02  6960   0.250E+00    0.618E-01
DAV:   6    -0.814849417423E+03   -0.18036E-02   -0.30404E-02  9400   0.836E-01    0.352E-01
DAV:   7    -0.814848354263E+03    0.10632E-02   -0.65623E-03  6712   0.889E-01    0.178E-01
DAV:   8    -0.814848695850E+03   -0.34159E-03   -0.35129E-03  9080   0.263E-01    0.133E-01
DAV:   9    -0.814848595223E+03    0.10063E-03   -0.75193E-04  6816   0.305E-01    0.736E-02
DAV:  10    -0.814848574325E+03    0.20898E-04   -0.33012E-04  7584   0.112E-01    0.352E-02
DAV:  11    -0.814848570590E+03    0.37348E-05   -0.32097E-05  3880   0.623E-02
   1 F= -.81484857E+03 E0= -.81484857E+03  d E =-.386841E-74

S5, as DFT relaxed it:
P1; a 11.373, b 11.460, c 11.490, α 73.9, β 82.6, γ 73.1
Na 0.374 0.005 0.884
Zn 0.122 0.004 0.619
Zn 0.628 0.997 0.136
Zn 0.122 0.673 0.285
Zn 0.629 0.660 0.797
Zn 0.120 0.342 0.953
Zn 0.627 0.328 0.467
Cu 0.244 0.339 0.579
Cu 0.882 0.331 0.708
Cu 0.246 0.004 0.252
Cu 0.883 0.002 0.373
Cu 0.246 0.668 0.915
Cu 0.879 0.669 0.043
Ag 0.753 0.333 0.085
Ag 0.372 0.339 0.214
Ag 0.756 0.998 0.753
Ag 0.753 0.668 0.419
Ag 0.373 0.671 0.547
I 0.819 0.913 0.997
I 0.950 0.904 0.595
I 0.061 0.253 0.559
I 0.685 0.263 0.693
I 0.312 0.937 0.475
I 0.445 0.899 0.139
I 0.559 0.241 0.050
I 0.173 0.248 0.183
I 0.822 0.575 0.662
I 0.949 0.572 0.263
I 0.062 0.922 0.225
I 0.688 0.933 0.361
I 0.312 0.604 0.138
I 0.440 0.574 0.790
I 0.567 0.904 0.709
I 0.165 0.912 0.850
I 0.820 0.247 0.329
I 0.950 0.238 0.931
I 0.058 0.590 0.894
I 0.685 0.599 0.025
I 0.308 0.286 0.802
I 0.439 0.240 0.457
I 0.560 0.573 0.384
I 0.172 0.583 0.514
Na has 4 I at 2.97–2.98 Å; Zn has 4 I at 2.60–2.64 Å; Cu has 4 I at 2.59–2.61 Å; Ag has 4 I at 2.81–2.85 Å.

The relaxation of S5 on the coarser k-mesh, printed by the script:
step   energy/eV  volume/Å³  force/(eV/Å)  pressure/GPa  cycles
   1  -814.72407   1366.667        0.1507         0.028      12
   2  -814.70839   1394.181        0.1453        -0.495      16
   3  -814.77605   1374.757        0.0194        -0.014      17

VASP's OSZICAR for S5, on the final 2×2×2 k-mesh:
       N       E                     dE             d eps       ncg     rms          rms(c)
DAV:   1    -0.815094962092E+03   -0.81509E+03   -0.11720E+01  7088   0.273E+01    0.733E+00
DAV:   2    -0.814835878673E+03    0.25908E+00   -0.29066E+00  6456   0.223E+01    0.424E+00
DAV:   3    -0.814830999500E+03    0.48792E-02   -0.55660E-01  6552   0.657E+00    0.194E+00
DAV:   4    -0.814838903062E+03   -0.79036E-02   -0.21026E-01  7280   0.301E+00    0.112E+00
DAV:   5    -0.814834146653E+03    0.47564E-02   -0.31759E-02  5816   0.220E+00    0.615E-01
DAV:   6    -0.814834967300E+03   -0.82065E-03   -0.24147E-02  7392   0.879E-01    0.270E-01
DAV:   7    -0.814834681473E+03    0.28583E-03   -0.43481E-03  5976   0.769E-01    0.177E-01
DAV:   8    -0.814834820183E+03   -0.13871E-03   -0.16784E-03  6680   0.173E-01    0.127E-01
DAV:   9    -0.814834706780E+03    0.11340E-03   -0.33554E-04  5688   0.252E-01    0.309E-02
DAV:  10    -0.814834701058E+03    0.57220E-05   -0.26041E-04  5672   0.846E-02    0.334E-02
DAV:  11    -0.814834698975E+03    0.20832E-05   -0.18989E-05  2824   0.417E-02
   1 F= -.81483470E+03 E0= -.81483470E+03  d E =-.133110E-40

S6, as DFT relaxed it:
P1; a 11.423, b 11.446, c 12.386, α 105.6, β 105.4, γ 107.0
Na 0.506 0.505 0.751
Zn 0.997 0.997 0.004
Zn 0.331 0.668 0.011
Zn 0.670 0.328 0.013
Zn 0.996 0.996 0.491
Zn 0.331 0.670 0.486
Zn 0.667 0.333 0.491
Cu 0.750 0.752 0.620
Cu 0.754 0.752 0.131
Cu 0.160 0.829 0.245
Cu 0.080 0.416 0.127
Cu 0.418 0.078 0.128
Cu 0.832 0.159 0.246
Ag 0.164 0.836 0.753
Ag 0.082 0.417 0.623
Ag 0.417 0.082 0.622
Ag 0.836 0.162 0.750
Ag 0.502 0.500 0.251
I 0.542 0.735 0.675
I 0.731 0.542 0.964
I 0.937 0.786 0.815
I 0.122 0.629 0.544
I 0.861 0.387 0.691
I 0.055 0.210 0.954
I 0.281 0.451 0.835
I 0.446 0.282 0.526
I 0.196 0.061 0.690
I 0.385 0.873 0.948
I 0.621 0.118 0.830
I 0.783 0.946 0.543
I 0.549 0.725 0.191
I 0.730 0.550 0.446
I 0.959 0.787 0.312
I 0.118 0.619 0.064
I 0.879 0.371 0.195
I 0.041 0.197 0.423
I 0.277 0.449 0.313
I 0.450 0.273 0.054
I 0.208 0.034 0.183
I 0.375 0.869 0.416
I 0.627 0.123 0.309
I 0.787 0.951 0.062
Na has 4 I at 2.98–2.99 Å; Zn has 4 I at 2.61–2.64 Å; Cu has 4 I at 2.60–2.62 Å; Ag has 4 I at 2.81–2.84 Å.

The relaxation of S6 on the coarser k-mesh, printed by the script:
step   energy/eV  volume/Å³  force/(eV/Å)  pressure/GPa  cycles
   1  -814.77819   1369.042        0.1453         0.032      12
   2  -814.76221   1396.605        0.1421        -0.493      16
   3  -814.81565   1377.628        0.0229         0.075      18
   4  -814.81153   1383.387        0.0294        -0.066      18

VASP's OSZICAR for S6, on the final 3×3×2 k-mesh:
       N       E                     dE             d eps       ncg     rms          rms(c)
DAV:   1    -0.815080566220E+03   -0.81508E+03   -0.11468E+01  8848   0.275E+01    0.707E+00
DAV:   2    -0.814852710415E+03    0.22786E+00   -0.28668E+00  8552   0.214E+01    0.411E+00
DAV:   3    -0.814833132816E+03    0.19578E-01   -0.49602E-01  8304   0.639E+00    0.183E+00
DAV:   4    -0.814840173419E+03   -0.70406E-02   -0.20580E-01  9272   0.273E+00    0.124E+00
DAV:   5    -0.814835333585E+03    0.48398E-02   -0.27996E-02  7808   0.183E+00    0.632E-01
DAV:   6    -0.814835605199E+03   -0.27161E-03   -0.16623E-02  8544   0.727E-01    0.243E-01
DAV:   7    -0.814835702112E+03   -0.96914E-04   -0.28449E-03  7104   0.476E-01    0.178E-01
DAV:   8    -0.814835752419E+03   -0.50306E-04   -0.95018E-04  8712   0.197E-01    0.132E-01
DAV:   9    -0.814835670537E+03    0.81882E-04   -0.53698E-04  8456   0.178E-01    0.545E-02
DAV:  10    -0.814835645122E+03    0.25414E-04   -0.12525E-04  6128   0.107E-01    0.399E-02
DAV:  11    -0.814835645989E+03   -0.86710E-06   -0.22290E-05  3568   0.414E-02
   1 F= -.81483565E+03 E0= -.81483565E+03  d E =-.587740E-28

S7, as DFT relaxed it:
P1; a 11.445, b 11.483, c 11.803, α 64.8, β 82.2, γ 81.2
Na 0.606 0.831 0.618
Zn 0.312 0.293 0.290
Zn 0.359 0.575 0.622
Zn 0.414 0.861 0.957
Zn 0.815 0.794 0.285
Zn 0.863 0.079 0.621
Zn 0.916 0.359 0.953
Cu 0.233 0.954 0.622
Cu 0.290 0.235 0.952
Cu 0.188 0.670 0.291
Cu 0.735 0.452 0.619
Cu 0.793 0.734 0.952
Cu 0.689 0.173 0.287
Ag 0.106 0.334 0.615
Ag 0.169 0.600 0.956
Ag 0.057 0.048 0.284
Ag 0.670 0.100 0.956
Ag 0.558 0.548 0.282
I 0.137 0.437 0.351
I 0.417 0.982 0.713
I 0.272 0.049 0.380
I 0.511 0.287 0.381
I 0.188 0.716 0.692
I 0.344 0.387 0.044
I 0.321 0.333 0.709
I 0.557 0.557 0.718
I 0.078 0.160 0.019
I 0.377 0.689 0.376
I 0.203 0.785 0.047
I 0.439 0.026 0.049
I 0.639 0.941 0.340
I 0.924 0.474 0.707
I 0.773 0.551 0.377
I 0.011 0.786 0.383
I 0.687 0.215 0.691
I 0.848 0.889 0.040
I 0.835 0.834 0.710
I 0.060 0.073 0.712
I 0.579 0.663 0.017
I 0.878 0.191 0.375
I 0.704 0.288 0.043
I 0.939 0.523 0.048
Na has 4 I at 2.96–2.97 Å; Zn has 4 I at 2.61–2.63 Å; Cu has 4 I at 2.58–2.63 Å; Ag has 4 I at 2.81–2.85 Å.

The relaxation of S7 on the coarser k-mesh, printed by the script:
step   energy/eV  volume/Å³  force/(eV/Å)  pressure/GPa  cycles
   1   -814.7002   1374.746        0.1656         0.057      12
   2  -814.68827   1402.423          0.16        -0.415      17
   3  -814.75118   1383.382        0.0165        -0.011      18

VASP's OSZICAR for S7, on the final 3×2×2 k-mesh:
       N       E                     dE             d eps       ncg     rms          rms(c)
DAV:   1    -0.815080321025E+03   -0.81508E+03   -0.11749E+01  7016   0.266E+01    0.741E+00
DAV:   2    -0.814815214879E+03    0.26511E+00   -0.27470E+00  6208   0.221E+01    0.421E+00
DAV:   3    -0.814822291166E+03   -0.70763E-02   -0.52701E-01  6608   0.611E+00    0.188E+00
DAV:   4    -0.814831144385E+03   -0.88532E-02   -0.18679E-01  7216   0.272E+00    0.102E+00
DAV:   5    -0.814827301365E+03    0.38430E-02   -0.34343E-02  5696   0.224E+00    0.568E-01
DAV:   6    -0.814828362580E+03   -0.10612E-02   -0.22150E-02  7432   0.771E-01    0.282E-01
DAV:   7    -0.814827905755E+03    0.45683E-03   -0.41182E-03  5488   0.714E-01    0.147E-01
DAV:   8    -0.814828088914E+03   -0.18316E-03   -0.19453E-03  7096   0.189E-01    0.101E-01
DAV:   9    -0.814828034428E+03    0.54486E-04   -0.38698E-04  5104   0.234E-01    0.584E-02
DAV:  10    -0.814828020177E+03    0.14250E-04   -0.25592E-04  5976   0.933E-02    0.380E-02
DAV:  11    -0.814828005927E+03    0.14250E-04   -0.48435E-05  3288   0.866E-02    0.151E-02
DAV:  12    -0.814828005767E+03    0.15979E-06   -0.24481E-05  3136   0.369E-02
   1 F= -.81482801E+03 E0= -.81482801E+03  d E =-.296059E-44

S14, as DFT relaxed it:
P1; a 11.442, b 11.482, c 12.213, α 105.5, β 105.6, γ 106.5
Na 0.920 0.576 0.875
Zn 0.416 0.075 0.126
Zn 0.751 0.759 0.139
Zn 0.075 0.404 0.130
Zn 0.421 0.087 0.627
Zn 0.756 0.758 0.616
Zn 0.082 0.416 0.613
Cu 0.243 0.243 0.373
Cu 0.590 0.929 0.381
Cu 0.834 0.167 0.255
Cu 0.918 0.582 0.378
Cu 0.169 0.832 0.741
Cu 0.830 0.165 0.745
Ag 0.167 0.836 0.258
Ag 0.499 0.499 0.253
Ag 0.244 0.241 0.872
Ag 0.502 0.502 0.750
Ag 0.590 0.919 0.875
I 0.449 0.275 0.314
I 0.274 0.467 0.061
I 0.386 0.870 0.188
I 0.206 0.056 0.456
I 0.798 0.968 0.325
I 0.629 0.140 0.077
I 0.721 0.545 0.188
I 0.542 0.728 0.446
I 0.124 0.611 0.318
I 0.949 0.816 0.069
I 0.035 0.196 0.187
I 0.867 0.374 0.434
I 0.478 0.286 0.825
I 0.284 0.457 0.546
I 0.368 0.870 0.671
I 0.203 0.019 0.938
I 0.813 0.963 0.809
I 0.628 0.134 0.564
I 0.701 0.538 0.653
I 0.537 0.708 0.957
I 0.153 0.629 0.802
I 0.965 0.796 0.556
I 0.027 0.208 0.672
I 0.860 0.344 0.945
Na has 4 I at 2.96–2.99 Å; Zn has 4 I at 2.61–2.64 Å; Cu has 4 I at 2.60–2.61 Å; Ag has 4 I at 2.81–2.84 Å.

The relaxation of S14 on the coarser k-mesh, printed by the script:
step   energy/eV  volume/Å³  force/(eV/Å)  pressure/GPa  cycles
   1  -814.79161   1368.048        0.1441         0.009      12
   2  -814.77483   1395.589        0.1394        -0.465      16
   3  -814.82826   1375.871        0.0143        -0.008      18

VASP's OSZICAR for S14, on the final 3×3×2 k-mesh:
       N       E                     dE             d eps       ncg     rms          rms(c)
DAV:   1    -0.815100306536E+03   -0.81510E+03   -0.11762E+01  8880   0.280E+01    0.738E+00
DAV:   2    -0.814827091015E+03    0.27322E+00   -0.29657E+00  7808   0.229E+01    0.428E+00
DAV:   3    -0.814830327937E+03   -0.32369E-02   -0.55818E-01  8312   0.631E+00    0.205E+00
DAV:   4    -0.814836664488E+03   -0.63366E-02   -0.20072E-01  8944   0.302E+00    0.111E+00
DAV:   5    -0.814833167532E+03    0.34970E-02   -0.45582E-02  7280   0.230E+00    0.606E-01
DAV:   6    -0.814834439996E+03   -0.12725E-02   -0.26188E-02  8968   0.859E-01    0.308E-01
DAV:   7    -0.814834153698E+03    0.28630E-03   -0.33413E-03  6696   0.696E-01    0.204E-01
DAV:   8    -0.814834328890E+03   -0.17519E-03   -0.22715E-03  8216   0.175E-01    0.132E-01
DAV:   9    -0.814834193056E+03    0.13583E-03   -0.71180E-04  6992   0.333E-01    0.655E-02
DAV:  10    -0.814834197797E+03   -0.47409E-05   -0.62905E-04  8280   0.118E-01    0.635E-02
DAV:  11    -0.814834180618E+03    0.17179E-04   -0.72231E-05  4368   0.927E-02    0.353E-02
DAV:  12    -0.814834181717E+03   -0.10988E-05   -0.36494E-05  4336   0.446E-02
   1 F= -.81483418E+03 E0= -.81483418E+03  d E =-.396271E-36

S910, as DFT relaxed it:
P1; a 11.126, b 11.200, c 11.313, α 83.7, β 83.6, γ 83.0
Na 0.105 0.930 0.328
Zn 0.261 0.942 0.677
Zn 0.762 0.106 0.514
Zn 0.594 0.267 0.994
Zn 0.099 0.420 0.840
Zn 0.932 0.584 0.338
Zn 0.436 0.760 0.155
Cu 0.097 0.271 0.513
Cu 0.425 0.261 0.677
Cu 0.274 0.103 0.995
Cu 0.934 0.109 0.833
Cu 0.771 0.590 0.008
Cu 0.261 0.429 0.164
Ag 0.940 0.760 0.672
Ag 0.597 0.773 0.497
Ag 0.429 0.602 0.845
Ag 0.763 0.931 0.174
Ag 0.600 0.429 0.331
I 0.232 0.070 0.473
I 0.872 0.084 0.299
I 0.545 0.214 0.471
I 0.367 0.728 0.624
I 0.057 0.898 0.805
I 0.716 0.902 0.637
I 0.889 0.229 0.630
I 0.065 0.693 0.457
I 0.559 0.381 0.784
I 0.222 0.390 0.632
I 0.885 0.539 0.802
I 0.724 0.061 0.947
I 0.388 0.223 0.122
I 0.058 0.215 0.964
I 0.204 0.552 0.967
I 0.397 0.053 0.795
I 0.895 0.705 0.130
I 0.577 0.730 0.957
I 0.234 0.884 0.091
I 0.062 0.376 0.298
I 0.732 0.545 0.473
I 0.376 0.561 0.280
I 0.528 0.899 0.284
I 0.729 0.380 0.112
Na has 4 I at 2.95–2.96 Å; Zn has 4 I at 2.60–2.64 Å; Cu has 4 I at 2.58–2.64 Å; Ag has 4 I at 2.79–2.86 Å.

The relaxation of S910 on the coarser k-mesh, printed by the script:
step   energy/eV  volume/Å³  force/(eV/Å)  pressure/GPa  cycles
   1  -814.43331   1380.412        0.1628        -0.054      11
   2  -814.41549   1408.195        0.1616        -0.404      16
   3  -814.49035   1383.739         0.026         0.027      17

VASP's OSZICAR for S910, on the final 2×2×2 k-mesh:
       N       E                     dE             d eps       ncg     rms          rms(c)
DAV:   1    -0.814936070107E+03   -0.81494E+03   -0.11946E+01  7120   0.291E+01    0.747E+00
DAV:   2    -0.814626363922E+03    0.30971E+00   -0.32294E+00  6096   0.244E+01    0.430E+00
DAV:   3    -0.814630117760E+03   -0.37538E-02   -0.65213E-01  6592   0.659E+00    0.214E+00
DAV:   4    -0.814637880020E+03   -0.77623E-02   -0.26491E-01  7216   0.338E+00    0.120E+00
DAV:   5    -0.814631414775E+03    0.64652E-02   -0.54067E-02  5872   0.281E+00    0.703E-01
DAV:   6    -0.814633510705E+03   -0.20959E-02   -0.39691E-02  6976   0.812E-01    0.386E-01
DAV:   7    -0.814632207390E+03    0.13033E-02   -0.68526E-03  5320   0.102E+00    0.249E-01
DAV:   8    -0.814632859484E+03   -0.65209E-03   -0.71104E-03  7328   0.295E-01    0.234E-01
DAV:   9    -0.814632549512E+03    0.30997E-03   -0.11941E-03  5240   0.366E-01    0.128E-01
DAV:  10    -0.814632529299E+03    0.20214E-04   -0.10375E-03  6904   0.172E-01    0.685E-02
DAV:  11    -0.814632521149E+03    0.81499E-05   -0.16067E-04  5800   0.775E-02    0.517E-02
DAV:  12    -0.814632524557E+03   -0.34083E-05   -0.24322E-05  3008   0.309E-02
   1 F= -.81463252E+03 E0= -.81463252E+03  d E =-.697049E-21

Cu, as DFT relaxed it:
Fm-3m; a 3.561, b 3.561, c 3.561, α 90.0, β 90.0, γ 90.0
Cu 4a 0.000 0.000 0.000
Cu has 12 neighbours at 2.52 Å.

The relaxation of Cu on the coarser k-mesh, printed by the script:
step  energy/eV  volume/Å³  force/(eV/Å)  pressure/GPa  cycles
   1  -10.55191     11.454             0         -2.73       8
   2  -10.55364     11.261             0        -0.175      11
   3  -10.54622     11.261             0         0.394       8
   4  -10.54627     11.286             0        -0.132      12

VASP's OSZICAR for Cu, on the final 16×16×16 k-mesh:
       N       E                     dE             d eps       ncg     rms          rms(c)
DAV:   1    -0.106254197236E+02   -0.10625E+02   -0.66553E-01  6004   0.853E+00    0.321E+00
DAV:   2    -0.105714292750E+02    0.53990E-01   -0.10028E+00  7188   0.109E+01    0.164E+00
DAV:   3    -0.105464855566E+02    0.24944E-01   -0.16833E-01  7212   0.416E+00    0.105E-01
DAV:   4    -0.105470247595E+02   -0.53920E-03   -0.15922E-03  7096   0.243E-01    0.528E-02
DAV:   5    -0.105470384967E+02   -0.13737E-04   -0.20643E-05  6568   0.570E-02    0.272E-02
DAV:   6    -0.105470282633E+02    0.10233E-04   -0.45987E-05  7140   0.574E-02    0.409E-03
DAV:   7    -0.105470285836E+02   -0.32034E-06   -0.86346E-07  6912   0.887E-03    0.235E-03
DAV:   8    -0.105470286422E+02   -0.58547E-07   -0.22245E-08  4144   0.131E-03
   1 F= -.10547029E+02 E0= -.10546275E+02  d E =-.150813E-02

CuI, as DFT relaxed it:
F-43m; a 5.984, b 5.984, c 5.984, α 90.0, β 90.0, γ 90.0
Cu 4a 0.000 0.000 0.000
I 4c 0.250 0.250 0.250
Cu has 4 I at 2.59 Å.

The relaxation of CuI on the coarser k-mesh, printed by the script:
step  energy/eV  volume/Å³  force/(eV/Å)  pressure/GPa  cycles
   1  -35.21668      54.25             0        -0.625       8
   2  -35.21744     53.173             0         0.251      11
   3  -35.21813     53.573             0        -0.071      11

VASP's OSZICAR for CuI, on the final 7×7×7 k-mesh:
       N       E                     dE             d eps       ncg     rms          rms(c)
DAV:   1    -0.353660454538E+02   -0.35366E+02   -0.15287E+00  1536   0.102E+01    0.426E+00
DAV:   2    -0.352813486466E+02    0.84697E-01   -0.21625E+00  1776   0.159E+01    0.263E+00
DAV:   3    -0.352251609474E+02    0.56188E-01   -0.43620E-01  1728   0.582E+00    0.629E-01
DAV:   4    -0.352254848214E+02   -0.32387E-03   -0.75972E-03  1696   0.671E-01    0.438E-01
DAV:   5    -0.352255708837E+02   -0.86062E-04   -0.44479E-04  1728   0.873E-02    0.798E-02
DAV:   6    -0.352255584438E+02    0.12440E-04   -0.70327E-05  1824   0.758E-02    0.126E-02
DAV:   7    -0.352255599090E+02   -0.14652E-05   -0.35249E-06  1744   0.832E-03    0.641E-03
DAV:   8    -0.352255597568E+02    0.15217E-06   -0.11685E-06  1632   0.104E-02
   1 F= -.35225560E+02 E0= -.35225560E+02  d E =-.160410E-21

Na5AgI6, as DFT relaxed it:
C2/m; a 7.755, b 13.443, c 7.753, α 90.0, β 109.4, γ 90.0
Na 4h 0.500 0.668 0.500
Na 4g 0.500 0.833 0.000
Na 2d 0.500 0.000 0.500
Ag 2a 0.000 0.000 0.000
I 8j 0.245 0.837 0.246
I 4i 0.243 0.000 0.756
Na has 6 I at 3.16–3.25 Å; Ag has 6 I at 3.08–3.11 Å.

The relaxation of Na5AgI6 on the coarser k-mesh, printed by the script:
step   energy/eV  volume/Å³  force/(eV/Å)  pressure/GPa  cycles
   1  -196.39382    386.024        0.0167        -0.241      12
   2  -196.39668    378.355        0.0208         0.192      11
   3  -196.39855    381.069        0.0082         0.024      12

VASP's OSZICAR for Na5AgI6, on the final 3×4×4 k-mesh:
       N       E                     dE             d eps       ncg     rms          rms(c)
DAV:   1    -0.196437021587E+03   -0.19644E+03   -0.29186E+00  2932   0.151E+01    0.263E+00
DAV:   2    -0.196404535301E+03    0.32486E-01   -0.29222E-01  3560   0.725E+00    0.222E+00
DAV:   3    -0.196401213164E+03    0.33221E-02   -0.95871E-02  3224   0.373E+00    0.969E-01
DAV:   4    -0.196400784068E+03    0.42910E-03   -0.32622E-02  3256   0.294E+00    0.354E-01
DAV:   5    -0.196399538751E+03    0.12453E-02   -0.44870E-03  3444   0.116E+00    0.929E-02
DAV:   6    -0.196399584431E+03   -0.45680E-04   -0.13379E-03  3440   0.200E-01    0.843E-02
DAV:   7    -0.196399492364E+03    0.92067E-04   -0.28782E-05  3216   0.681E-02    0.456E-02
DAV:   8    -0.196399333142E+03    0.15922E-03   -0.81861E-05  2928   0.132E-01    0.482E-03
DAV:   9    -0.196399312961E+03    0.20181E-04   -0.27715E-05  2108   0.238E-02    0.730E-03
DAV:  10    -0.196399301413E+03    0.11548E-04   -0.97784E-07  1408   0.174E-02    0.294E-03
DAV:  11    -0.196399291591E+03    0.98216E-05   -0.50217E-07  1332   0.731E-03    0.115E-03
DAV:  12    -0.196399290361E+03    0.12298E-05   -0.41297E-07  1384   0.906E-03
   1 F= -.19639929E+03 E0= -.19639929E+03  d E =-.128975E-18

CuAg4I5, as DFT relaxed it:
R3m; a 4.487, b 4.487, c 56.672, α 90.0, β 90.0, γ 120.0
Cu 3a 0.333 0.667 0.718
Ag 3a 0.667 0.333 0.779
Ag 3a 0.000 0.000 0.848
Ag 3a 0.333 0.667 0.917
Ag 3a 0.667 0.333 0.986
I 3a 0.333 0.667 0.672
I 3a 0.667 0.333 0.730
I 3a 0.000 0.000 0.799
I 3a 0.333 0.667 0.867
I 3a 0.667 0.333 0.936
Cu has 4 I at 2.60–2.68 Å; Ag has 4 I at 2.78–2.82 Å.

The relaxation of CuAg4I5 on the coarser k-mesh, printed by the script:
step   energy/eV  volume/Å³  force/(eV/Å)  pressure/GPa  cycles
   1  -209.42408     336.81        0.0421        -0.664      12
   2   -209.4382    330.118         0.044         0.006      13
   3  -209.43934    330.097        0.0069        -0.065      14
   4  -209.43936    329.336        0.0167         0.005      13

VASP's OSZICAR for CuAg4I5, on the final 6×6×2 k-mesh:
       N       E                     dE             d eps       ncg     rms          rms(c)
DAV:   1    -0.209491898758E+03   -0.20949E+03   -0.26501E+00  4976   0.195E+01    0.220E+00
DAV:   2    -0.209491293182E+03    0.60558E-03   -0.37826E-01  6032   0.762E+00    0.178E+00
DAV:   3    -0.209486882408E+03    0.44108E-02   -0.48718E-02  5492   0.229E+00    0.120E+00
DAV:   4    -0.209487303750E+03   -0.42134E-03   -0.14256E-02  5776   0.131E+00    0.173E-01
DAV:   5    -0.209487032430E+03    0.27132E-03   -0.47105E-03  5372   0.829E-01    0.125E-01
DAV:   6    -0.209487053718E+03   -0.21288E-04   -0.58403E-04  5664   0.167E-01    0.904E-02
DAV:   7    -0.209487072305E+03   -0.18588E-04   -0.15828E-04  4968   0.187E-01    0.866E-02
DAV:   8    -0.209487067421E+03    0.48846E-05   -0.58101E-05  4856   0.938E-02    0.518E-02
DAV:   9    -0.209487063044E+03    0.43764E-05   -0.24062E-05  4984   0.427E-02    0.396E-02
DAV:  10    -0.209487062551E+03    0.49291E-06   -0.13781E-06  2192   0.115E-02
   1 F= -.20948706E+03 E0= -.20948706E+03  d E =-.626223E-48

NaAg4I5, as DFT relaxed it:
P3m1; a 4.658, b 4.658, c 38.500, α 90.0, β 90.0, γ 120.0
Na 1b 0.333 0.667 0.094
Na 1b 0.333 0.667 0.303
Ag 1b 0.333 0.667 0.506
Ag 1b 0.333 0.667 0.700
Ag 1b 0.333 0.667 0.894
Ag 1c 0.667 0.333 0.991
Ag 1c 0.667 0.333 0.200
Ag 1c 0.667 0.333 0.409
Ag 1c 0.667 0.333 0.603
Ag 1c 0.667 0.333 0.797
I 1b 0.333 0.667 0.015
I 1b 0.333 0.667 0.224
I 1b 0.333 0.667 0.433
I 1b 0.333 0.667 0.627
I 1b 0.333 0.667 0.820
I 1c 0.667 0.333 0.126
I 1c 0.667 0.333 0.336
I 1c 0.667 0.333 0.530
I 1c 0.667 0.333 0.723
I 1c 0.667 0.333 0.917
Na has 4 I at 2.97–3.04 Å; Ag has 4 I at 2.82–2.85 Å.

The relaxation of NaAg4I5 on the coarser k-mesh, printed by the script:
step   energy/eV  volume/Å³  force/(eV/Å)  pressure/GPa  cycles
   1  -409.26245    738.635        0.0539         -0.56      14
   2  -409.28966    723.961        0.0494         -0.06      13
   3   -409.2917    722.678        0.0068         0.034      14
   4  -409.29185     723.57        0.0032         0.014      14

VASP's OSZICAR for NaAg4I5, on the final 6×6×1 k-mesh:
       N       E                     dE             d eps       ncg     rms          rms(c)
DAV:   1    -0.409410075580E+03   -0.40941E+03   -0.65251E+00  2568   0.146E+01    0.388E+00
DAV:   2    -0.409346639633E+03    0.63436E-01   -0.62116E-01  3096   0.801E+00    0.324E+00
DAV:   3    -0.409350691238E+03   -0.40516E-02   -0.13993E-01  3176   0.198E+00    0.151E+00
DAV:   4    -0.409350985059E+03   -0.29382E-03   -0.40155E-02  2984   0.214E+00    0.550E-01
DAV:   5    -0.409348912975E+03    0.20721E-02   -0.94778E-03  3064   0.106E+00    0.148E-01
DAV:   6    -0.409348956290E+03   -0.43315E-04   -0.24041E-03  3072   0.215E-01    0.123E-01
DAV:   7    -0.409348965378E+03   -0.90877E-05   -0.10318E-04  2712   0.578E-02    0.127E-01
DAV:   8    -0.409348965817E+03   -0.43935E-06   -0.24485E-06  1360   0.106E-02
   1 F= -.40934897E+03 E0= -.40934897E+03  d E =-.942708E-34
